# Molecular dynamics: survival, melting and thermal motion: In2Ni3Si3, polymorph S21

The nominal charges in In2Ni3Si3 are In +3, Ni +2 and Si -4.

Heating polymorph S21 at 20 K/ps and zero pressure in the learned potential (384 atoms, classical nuclei, and no surface, so a crystal superheats); ± is the standard error over runs, or half the step between readings if larger; sliding layers or chains would also count as lost order and as flow
run   mean order stays under 0.25 (K)  all atoms flow (K)  run ended (K)
1     1114                             1512                1671, flowing
2     1074                             1433                1592, flowing
3     1154                             1552                1711, flowing
mean  1114 ± 23                        1499 ± 35

A slab of the crystal beside its melt
no result: It lost its order well before it flowed.

Fixed temperatures, 50 ps each; ± is from five blocks; the enthalpy is from the crystal at rest; order is 1 at rest, and falls to 0 in a liquid but also where whole layers slide or groups turn; moves are over the last 40 ps, after settling; relaxed is the last frame at 0 K against the start
T set (K)  found (K)  enthalpy (meV/atom)  V (Å³/atom)     mean order  elements' order  atoms beyond 2 Å, 6 Å (%)  relaxed (meV/atom)
300        301        79.6 ± 0.4           15.372 ± 0.007  0.80        0.79 to 0.81     0, 0                       0.0
450        444        119.0 ± 1.4          15.524 ± 0.015  0.76        0.72 to 0.80     2, 0                       0.4
600        596        162.3 ± 1.1          15.704 ± 0.007  0.12        0.03 to 0.18     6, 0                       0.6
750        758        210.5 ± 1.2          15.898 ± 0.012  0.24        0.19 to 0.28     51, 2                      1.7
900        909        256.7 ± 1.5          16.074 ± 0.021  0.00        -0.03 to 0.04    56, 7                      2.8

The runs that lost their order. Lost order needn't be melting: an element whose atoms stay, or that keeps a reflection well above chance (2/√atoms), is still ordered, as when groups turn or layers or chains slide. Its size is the Bragg amplitude per atom, at most 1, over three frames from the last fifth of the run, and only reflections over chance or 0.5 at rest are searched. Indices refer to the smallest cell (a, b, c = 3.75, 4.76, 54.15 Å; α, β, γ = 89°, 88°, 90°), whose axes needn't be the conventional cell's
T (K)  element  atoms  beyond 2 Å  beyond 6 Å  its strongest reflection  at rest  at the end  chance can give
600    Si       144    0           0           2 -1 -15                  0.83     0.68        0.17
600    Ni       144    0           0           2 0 2                     0.23     0.82        0.17
600    In       96     23          0           1 0 24                    0.24     0.58        0.20
750    Si       144    66          0           2 0 0                     0.24     0.89        0.17
750    Ni       144    72          0           2 0 0                     0.17     0.87        0.17
750    In       96     57          7           2 0 0                     0.22     0.59        0.20
900    Si       144    67          1           2 0 0                     0.24     0.79        0.17
900    Ni       144    72          0           2 0 0                     0.17     0.76        0.17
900    In       96     75          26          0 0 4                     0.58     0.55        0.20

Straight lines through the runs set at 300 and 450 K, against the temperatures found
volume expansion (10⁻⁶/K)  69 ± 7
heat capacity (k/atom)     3.20 ± 0.12

Motion with no defects put in: the thermal factor B at 300 K, which is 8π² times an atom's variance along one direction, among those that kept to one site; and the moves from start to end of 40 ps at 450 K; D is an upper limit where under two atoms went 6 Å
element  B (Å²)       atoms in B  atoms beyond 2 Å  beyond 6 Å  D (cm²/s)
Si       1.49 ± 0.01  142         0 of 144          0           not resolved
Ni       1.54 ± 0.01  143         0 of 144          0           not resolved
In       2.66 ± 0.06  76          8 of 96           0           not resolved

Wall time and hardware
Molecular dynamics (heating, fixed temperatures) in the learned potential, 384 atoms, 164583 configurations: 858 s on one NVIDIA H100 shared with up to 1 other run
